# Carrier masses: MgAlAt5, polymorph S4

The nominal charges in MgAlAt5 are Mg +2, Al +3 and At -1.

Band edges (VASP, r²SCAN without spin–orbit coupling; interpolated by BoltzTraP2)
| State | Share that it stands for at 300 K | k-points | Valence top (eV) | Conduction bottom (eV) | Gap (eV) | Fit's miss at held-out points (meV) |
| --- | --- | --- | --- | --- | --- | --- |
| S4 | 1.00 | 102 | 1.166 | 3.030 | 1.864 | 2.4 |

Effective masses at 300 K and a net doping of 10¹⁷ per cm³, in mₑ (BoltzTraP2; the conductivity mass is the harmonic mean of three perpendicular axes; k and [u v w], a lattice direction within 8°, refer to the cell that was run, which may be oblique and unlike the conventional one, and directions in round brackets are Cartesian in its frame; ± is the largest change with a tenth of the k-points left out)
| State | Carriers | Edge's character in the run that relaxed the cell | Edge at k | Valleys there, with spin | Band's width (eV) | Conductivity mass | Lightest | Heaviest | Density-of-states mass |
| --- | --- | --- | --- | --- | --- | --- | --- | --- | --- |
| S4 | holes | At p 99% | (0, 0, 0) | 2 | 0.54 | 1.51 ± 0.01 | 0.71 along [1 0 0] | over 30 along [1 0 2] | 2.0 |
| S4 | electrons | At p 36%, At s 31%, Al s 23% | (0, 0, 0) | 2 | 0.92 | 0.253 ± 0.001 | 0.23 along (0.96, −0.29, 0.00) | 0.32 along [1 0 2] | 0.24 |

The undoped crystal, with the gap for atoms at rest widened by 1.11 eV, as the dielectric-dependent hybrid of r²SCAN widens it
| State | T (K) | Gap (eV) | N_c (per cm³) | N_v (per cm³) | Carriers of each kind (per cm³) |
| --- | --- | --- | --- | --- | --- |
| S4 | 300 | 2.97 | 3.0×10¹⁸ | 7.1×10¹⁹ | 1.6×10⁻⁶ |
| S4 | 600 | 2.97 | 9.3×10¹⁸ | 1.8×10²⁰ | 1.4×10⁷ |
| S4 | 900 | 2.97 | 2.0×10¹⁹ | 3.2×10²⁰ | 3.9×10¹¹ |

The doped crystal at 300 K with one time between collisions (none for a conductivity mass over 3, and no Hall factor across an axis with such a mass)
| State | Carriers | Hall factor at 10¹⁷, for a field along the lightest, middle and heaviest axes |
| --- | --- | --- |
| S4 | holes | none, none, 0.64 |
| S4 | electrons | 1.00, 1.00, 1.00 |

No mobility from the Boltzmann equation
For holes and electrons: It would need the static permittivity and the elastic constants of this cell from DFT.

Wall time and hardware
VASP, r²SCAN, the density and the bands at 102 k-points, with their fit; 28 atoms; 5337 s on 16 CPUs (AMD EPYC)
BoltzTraP2, four fits of the bands with their transport sums; 28 atoms; 5 s on 4 CPUs (AMD EPYC)
BoltzTraP2, one fit with the sums for the Hall factor; 28 atoms; 3 s on 16 CPUs (AMD EPYC)
